# A search for the first reaction for F1-1: SrNb5Pt3

Its self-consistent runs, the preliminary ones and those for corrections included. Energies and band edges depend on the cutoff and k-points, and different programs and functionals share no zero
| Program | Functional | Cutoff (eV) | Cell | Å³/atom | k-points | Energy (eV) | Pressure (GPa) | Largest force (eV/Å) |
| --- | --- | --- | --- | --- | --- | --- | --- | --- |
| VASP | r2scan+rvv10 (spin) | 500 | Nb6Pt2 | 17.284 | 6 | −261.27326 |  | 0.0000 |
| VASP | r2scan+rvv10 | 600 | Nb6Pt2 | 17.170 | 8 | −261.38094 | 0.097 | 0.0000 |
| VASP | r2scan+rvv10 (spin) | 500 | Nb6Pt2 | 17.170 | 19 | −261.22755 |  | 0.0000 |
| VASP | r2scan+rvv10 | 500 | Nb6Pt2 | 17.170 | 19 | −261.22755 |  | 0.0000 |
| VASP | r2scan+rvv10 | 600 | Nb6Pt2 | 17.170 | 28 | −261.33000 | 0.019 | 0.0000 |
| VASP | r2scan+rvv10 (spin) | 500 | Nb1Pt1 | 16.239 | 24 | −78.33427 |  | 0.0000 |
| VASP | r2scan+rvv10 | 600 | Nb1Pt1 | 16.021 | 72 | −78.41189 | 0.165 | 0.0000 |
| VASP | r2scan+rvv10 (spin) | 500 | Nb1Pt1 | 16.021 | 126 | −78.39079 |  | 0.0000 |
| VASP | r2scan+rvv10 | 500 | Nb1Pt1 | 16.021 | 126 | −78.39079 |  | 0.0000 |
| VASP | r2scan+rvv10 | 600 | Nb1Pt1 | 16.021 | 312 | −78.41204 | 0.309 | 0.0000 |
| VASP | r2scan+rvv10 (spin) | 500 | Sr9Pt6 | 29.553 | 4 | −493.88425 |  | 0.1117 |
| VASP | r2scan+rvv10 | 600 | Sr9Pt6 | 29.251 | 6 | −494.07357 | −0.004 | 0.0095 |
| VASP | r2scan+rvv10 (spin) | 500 | Sr9Pt6 | 29.251 | 14 | −494.00170 |  | 0.0333 |
| VASP | r2scan+rvv10 | 500 | Sr9Pt6 | 29.251 | 14 | −494.00170 |  | 0.0327 |
| VASP | r2scan+rvv10 | 600 | Sr9Pt6 | 29.251 | 23 | −494.04444 | −0.077 | 0.0365 |
| VASP | r2scan+rvv10 (spin) | 500 | Cd4Te8 | 31.171 | 4 | −284.58143 |  | 0.0397 |
| VASP | r2scan+rvv10 | 600 | Cd4Te8 | 30.866 | 4 | −284.59369 | −0.015 | 0.0020 |
| VASP | r2scan+rvv10 | 600 | Cd4Te8 | 30.866 | 15 | −284.60398 | −0.026 | 0.0139 |
| VASP | r2scan+rvv10 | 600 | Cd4Te8 | 30.866 | 8 | −284.59726 | −0.019 | 0.0113 |
| VASP | r2scan+rvv10 (spin) | 500 | Cd1Te1 | 35.185 | 8 | −45.97664 |  | 0.0000 |
| VASP | r2scan+rvv10 | 600 | Cd1Te1 | 34.819 | 8 | −45.97855 | 0.002 | 0.0000 |
| VASP | r2scan+rvv10 | 600 | Cd1Te1 | 34.819 | 20 | −46.03084 | −0.206 | 0.0000 |
| VASP | r2scan+rvv10 (spin) | 500 | Cd2Te2 | 35.219 | 8 | −91.99175 |  | 0.0177 |
| VASP | r2scan+rvv10 | 600 | Cd2Te2 | 34.772 | 8 | −91.99712 | −0.006 | 0.0009 |
| VASP | r2scan+rvv10 | 600 | Cd2Te2 | 34.772 | 24 | −92.05144 | −0.116 | 0.0170 |
| VASP | r2scan+rvv10 (spin) | 500 | Cd2Te2 | 35.218 | 12 | −91.96780 |  | 0.0771 |
| VASP | r2scan+rvv10 | 600 | Cd2Te2 | 34.683 | 10 | −91.99612 | −0.002 | 0.0059 |
| VASP | r2scan+rvv10 | 600 | Cd2Te2 | 34.683 | 32 | −92.05110 | −0.029 | 0.0295 |
| VASP | r2scan+rvv10 (spin) | 500 | Sr1Te1 | 37.792 | 8 | −48.85987 |  | 0.0000 |
| VASP | r2scan+rvv10 | 600 | Sr1Te1 | 37.225 | 8 | −48.86227 | −0.003 | 0.0000 |
| VASP | r2scan+rvv10 | 600 | Sr1Te1 | 37.225 | 20 | −48.87360 | −0.071 | 0.0000 |
| VASP | r2scan+rvv10 (spin) | 500 | Sr2Cd1Pt2 | 24.835 | 12 | −164.82023 |  | 0.0613 |
| VASP | r2scan+rvv10 | 600 | Sr2Cd1Pt2 | 24.594 | 17 | −164.90576 | −0.010 | 0.0091 |
| VASP | r2scan+rvv10 (spin) | 500 | Sr2Cd1Pt2 | 24.594 | 48 | −164.89361 |  | 0.0773 |
| VASP | r2scan+rvv10 | 500 | Sr2Cd1Pt2 | 24.594 | 48 | −164.89362 |  | 0.0766 |
| VASP | r2scan+rvv10 | 600 | Sr2Cd1Pt2 | 24.594 | 77 | −164.91262 | −0.029 | 0.0478 |
| VASP | r2scan+rvv10 (spin) | 500 | Sr4Cd4Pt4 | 24.156 | 10 | −370.13264 |  | 0.0666 |
| VASP | r2scan+rvv10 | 600 | Sr4Cd4Pt4 | 23.868 | 12 | −370.24324 | 0.016 | 0.0120 |
| VASP | r2scan+rvv10 (spin) | 500 | Sr4Cd4Pt4 | 23.868 | 24 | −370.20188 |  | 0.0313 |
| VASP | r2scan+rvv10 | 500 | Sr4Cd4Pt4 | 23.868 | 24 | −370.20189 |  | 0.0319 |
| VASP | r2scan+rvv10 | 600 | Sr4Cd4Pt4 | 23.868 | 40 | −370.23435 | −0.020 | 0.0362 |
| VASP | r2scan+rvv10 (spin) | 500 | Nb20Pt10 | 17.043 | 6 | −1045.01564 |  | 0.1925 |
| VASP | r2scan+rvv10 | 600 | Nb20Pt10 | 16.871 | 8 | −1045.37126 | −0.034 | 0.0047 |
| VASP | r2scan+rvv10 (spin) | 500 | Nb20Pt10 | 16.871 | 12 | −1044.99186 |  | 0.0403 |
| VASP | r2scan+rvv10 | 500 | Nb20Pt10 | 16.871 | 12 | −1044.99196 |  | 0.0407 |
| VASP | r2scan+rvv10 | 600 | Nb20Pt10 | 16.871 | 18 | −1045.25847 | 0.081 | 0.0257 |
